# Ordering by a cluster expansion and Monte Carlo: Sc2SnI8

DFT here is VASP in r²SCAN+rVV10.

## The cells

The lattice of Sc2SnI8 (F1), in its primitive cell (Å, degrees and fractional coordinates), with the shared sites' fillings Sc 0.667, Sn 0.333
P-1; a 7.362, b 8.002, c 16.736, α 90.6, β 102.6, γ 117.2
Sc/Sn 0.322 0.070 0.072
Sc/Sn 0.192 0.442 0.443
Sc/Sn 0.950 0.199 0.200
I 0.557 0.844 0.095
I 0.426 0.223 0.473
I 0.073 0.280 0.032
I 0.808 0.093 0.343
I 0.701 0.405 0.154
I 0.171 0.967 0.217
I 0.927 0.720 0.968
I 0.958 0.659 0.409
Sc/Sn 0.808 0.558 0.557
Sc/Sn 0.678 0.930 0.928
Sc/Sn 0.050 0.801 0.800
I 0.042 0.341 0.591
I 0.299 0.595 0.846
I 0.574 0.777 0.527
I 0.829 0.033 0.783
I 0.192 0.907 0.657
I 0.684 0.469 0.719
I 0.316 0.531 0.281
I 0.443 0.156 0.905

The last line of VASP's OSZICAR on the fine mesh, in eV for the primitive cell
F1-1, 22 atoms: 1 F= -.51840561E+03 E0= -.51840561E+03  d E =-.808417E-46
O2, 44 atoms: 1 F= -.10365862E+04 E0= -.10365862E+04  d E =-.394450E-23
O3, 44 atoms: 1 F= -.10365498E+04 E0= -.10365498E+04  d E =-.859980E-18
F1-3, 44 atoms: 1 F= -.10364644E+04 E0= -.10364644E+04  d E =-.476875E-28
O5, 22 atoms: 1 F= -.51819802E+03 E0= -.51819802E+03  d E =-.632949E-17
O6, 22 atoms: 1 F= -.51816978E+03 E0= -.51816978E+03  d E =-.651480E-41
O7, 22 atoms: 1 F= -.51816422E+03 E0= -.51816422E+03  d E =-.162632E-11
O8, 44 atoms: 1 F= -.10362192E+04 E0= -.10362192E+04  d E =-.287754E-18
O9, 44 atoms: 1 F= -.10361006E+04 E0= -.10361006E+04  d E =-.742318E-11
O10, 22 atoms: 1 F= -.51790901E+03 E0= -.51790901E+03  d E =-.284989E-47
O11, 22 atoms: 1 F= -.51785168E+03 E0= -.51785168E+03  d E =-.548900E-46
O12, 44 atoms: 1 F= -.10355853E+04 E0= -.10355853E+04  d E =-.266383E-18
F1-SQS, 44 atoms: 1 F= -.10353694E+04 E0= -.10353694E+04  d E =-.512973E-26
O14, 22 atoms: 1 F= -.51767121E+03 E0= -.51767121E+03  d E =-.101533E-30
O15, 22 atoms: 1 F= -.51749673E+03 E0= -.51749673E+03  d E =-.137255E-41

Orderings in DFT, in meV per atom from the lowest. Those without an earlier name are named O with their rank
| Ordering | Atoms | Space group | Volume (Å³/atom) | Gap in r²SCAN+rVV10 (eV) | DFT | Predicted with it left out |
| --- | --- | --- | --- | --- | --- | --- |
| F1-1 | 22 | P-1 | 39.31 | 1.914 | 0.00 | −0.40 |
| O2 | 44 | P1 | 39.32 | 1.779 | 5.11 | 6.15 |
| O3 | 44 | P1 | 39.44 | 1.715 | 5.94 | 6.02 |
| F1-3 | 44 | P1 | 39.26 | 1.690 | 7.88 | 7.53 |
| O5 | 22 | P1 | 39.41 | 1.640 | 9.44 | 10.72 |
| O6 | 22 | P-1 | 39.62 | 1.897 | 10.72 | 13.40 |
| O7 | 22 | P1 | 39.26 | 1.640 | 10.97 | 10.00 |
| O8 | 44 | P1 | 39.53 | 1.631 | 13.46 | 11.53 |
| O9 | 44 | P1 | 39.62 | 1.521 | 16.15 | 16.51 |
| O10 | 22 | P1 | 39.54 | 1.356 | 22.57 | 23.18 |
| O11 | 22 | P1 | 39.65 | 1.289 | 25.18 | 24.60 |
| O12 | 44 | P1 | 39.73 | 1.196 | 27.86 | 27.58 |
| F1-SQS | 44 | P1 | 39.70 | 1.026 | 32.77 | 31.64 |
| O14 | 22 | P1 | 39.70 | 1.046 | 33.38 | 34.83 |
| O15 | 22 | P1 | 39.82 | 0.836 | 41.31 | 40.95 |

## The lowest new orderings as DFT relaxed them

O5: a 7.285, b 8.149, c 16.990, α 90.8, β 101.6, γ 117.8
Sc 0.326 0.069 0.073
Sc 0.185 0.433 0.438
Sc 0.952 0.196 0.199
I 0.562 0.863 0.110
I 0.418 0.226 0.467
I 0.109 0.293 0.051
I 0.819 0.094 0.346
I 0.711 0.394 0.162
I 0.173 0.978 0.220
I 0.966 0.729 0.987
I 0.954 0.642 0.409
Sc 0.803 0.553 0.557
Sn 0.675 0.921 0.922
Sn 0.047 0.796 0.798
I 0.024 0.333 0.581
I 0.301 0.570 0.842
I 0.567 0.759 0.521
I 0.806 0.032 0.770
I 0.172 0.888 0.640
I 0.663 0.451 0.703
I 0.312 0.529 0.286
I 0.453 0.175 0.923
Energy 9.44 meV per atom.

O6: a 7.290, b 8.113, c 17.103, α 90.6, β 101.4, γ 117.7
Sc 0.317 0.065 0.069
Sc 0.192 0.437 0.442
Sn 0.952 0.199 0.204
I 0.529 0.837 0.084
I 0.427 0.230 0.471
I 0.075 0.264 0.025
I 0.823 0.098 0.359
I 0.668 0.398 0.150
I 0.182 0.954 0.211
I 0.925 0.730 0.976
I 0.963 0.649 0.413
Sc 0.808 0.557 0.559
Sc 0.682 0.928 0.931
Sn 0.048 0.794 0.796
I 0.037 0.344 0.587
I 0.332 0.595 0.851
I 0.573 0.764 0.529
I 0.818 0.040 0.789
I 0.177 0.896 0.642
I 0.666 0.450 0.706
I 0.333 0.544 0.295
I 0.470 0.157 0.916
Energy 10.72 meV per atom.

O7: a 7.435, b 8.035, c 16.814, α 90.4, β 102.6, γ 117.4
Sn 0.326 0.074 0.073
Sc 0.185 0.434 0.438
Sc 0.948 0.196 0.198
I 0.580 0.849 0.100
I 0.418 0.225 0.467
I 0.056 0.283 0.038
I 0.818 0.093 0.345
I 0.727 0.411 0.167
I 0.169 0.980 0.227
I 0.904 0.712 0.973
I 0.955 0.644 0.408
Sc 0.802 0.553 0.556
Sc 0.685 0.928 0.932
Sn 0.050 0.793 0.801
I 0.028 0.334 0.582
I 0.329 0.593 0.856
I 0.565 0.761 0.522
I 0.828 0.042 0.791
I 0.167 0.889 0.640
I 0.667 0.446 0.703
I 0.310 0.530 0.283
I 0.479 0.157 0.904
Energy 10.97 meV per atom.

O10: a 7.430, b 8.071, c 16.861, α 90.1, β 102.7, γ 117.4
Sn 0.320 0.064 0.077
Sn 0.198 0.439 0.445
Sc 0.942 0.189 0.197
I 0.574 0.838 0.088
I 0.460 0.224 0.483
I 0.038 0.266 0.027
I 0.786 0.075 0.331
I 0.713 0.403 0.156
I 0.157 0.964 0.224
I 0.896 0.703 0.955
I 0.958 0.674 0.418
Sc 0.815 0.560 0.559
Sc 0.677 0.925 0.928
Sc 0.050 0.800 0.801
I 0.051 0.359 0.602
I 0.296 0.602 0.849
I 0.599 0.780 0.537
I 0.837 0.030 0.787
I 0.186 0.905 0.660
I 0.696 0.474 0.720
I 0.304 0.515 0.266
I 0.446 0.136 0.895
Energy 22.57 meV per atom.

O11: a 7.427, b 8.059, c 16.938, α 90.2, β 102.7, γ 117.3
Sn 0.327 0.068 0.076
Sc 0.182 0.433 0.439
Sc 0.951 0.194 0.200
I 0.583 0.844 0.094
I 0.398 0.213 0.464
I 0.052 0.275 0.034
I 0.806 0.088 0.338
I 0.723 0.406 0.160
I 0.165 0.970 0.225
I 0.907 0.712 0.962
I 0.949 0.636 0.398
Sn 0.799 0.555 0.553
Sc 0.687 0.931 0.933
Sc 0.059 0.804 0.804
I 0.040 0.321 0.580
I 0.309 0.608 0.854
I 0.538 0.769 0.516
I 0.848 0.038 0.794
I 0.203 0.917 0.668
I 0.702 0.479 0.731
I 0.309 0.521 0.279
I 0.460 0.144 0.901
Energy 25.18 meV per atom.

O14: a 7.296, b 8.114, c 17.113, α 90.1, β 101.5, γ 117.7
Sc 0.314 0.060 0.067
Sc 0.193 0.439 0.445
Sn 0.956 0.199 0.209
I 0.527 0.832 0.080
I 0.411 0.219 0.469
I 0.066 0.256 0.021
I 0.812 0.096 0.356
I 0.662 0.392 0.141
I 0.172 0.939 0.205
I 0.924 0.723 0.966
I 0.960 0.643 0.401
Sn 0.808 0.561 0.555
Sc 0.681 0.928 0.930
Sc 0.058 0.805 0.803
I 0.052 0.331 0.589
I 0.309 0.608 0.847
I 0.547 0.776 0.525
I 0.839 0.032 0.789
I 0.216 0.930 0.672
I 0.702 0.479 0.735
I 0.338 0.533 0.292
I 0.450 0.144 0.908
Energy 33.38 meV per atom.

O15: a 7.300, b 8.107, c 17.136, α 90.1, β 101.6, γ 117.5
Sc 0.327 0.070 0.073
Sc 0.178 0.428 0.437
Sc 0.952 0.195 0.201
I 0.562 0.856 0.100
I 0.390 0.207 0.456
I 0.086 0.279 0.042
I 0.801 0.080 0.337
I 0.701 0.390 0.157
I 0.170 0.970 0.215
I 0.947 0.746 0.984
I 0.942 0.627 0.393
Sn 0.793 0.548 0.552
Sc 0.696 0.939 0.938
Sn 0.048 0.795 0.791
I 0.028 0.308 0.576
I 0.349 0.609 0.868
I 0.533 0.763 0.509
I 0.838 0.063 0.802
I 0.211 0.908 0.650
I 0.658 0.461 0.721
I 0.306 0.519 0.275
I 0.481 0.167 0.926
Energy 41.31 meV per atom.

## Every temperature

Canonical Monte Carlo (mchammer), cooling 16 boxes of 12×6×4 cells with 1728 shared sites, for about 94 kept sweeps at each temperature. Energies are from the lowest ordering in DFT, and ± is the standard error over the boxes. Vibrations are left out. The random limit has 29.68 meV per atom (± 0.52 over refits, in its height over the lowest ordering's fitted energy), and an entropy of 0.1736 k per atom, from which the rest is integrated. Its error grows on cooling, and can take it below zero
| T (K) | Energy (meV/atom) | Heat capacity (k per shared site) | Entropy (k/atom) | Free energy (meV/atom) |
| --- | --- | --- | --- | --- |
| 40000 | 27.71 ± 0.04 | 0.002 ± 0.000 | 0.1733 | −569.67 |
| 16000 | 25.14 ± 0.04 | 0.010 ± 0.001 | 0.1720 | −212.02 |
| 9000 | 22.52 ± 0.04 | 0.026 ± 0.001 | 0.1694 | −108.83 |
| 6000 | 20.03 ± 0.03 | 0.045 ± 0.002 | 0.1654 | −65.46 |
| 4000 | 17.12 ± 0.03 | 0.077 ± 0.005 | 0.1583 | −37.45 |
| 3000 | 14.96 ± 0.03 | 0.094 ± 0.004 | 0.1510 | −24.08 |
| 2400 | 13.22 ± 0.02 | 0.131 ± 0.004 | 0.1434 | −16.45 |
| 2000 | 11.72 ± 0.02 | 0.169 ± 0.011 | 0.1355 | −11.63 |
| 1700 | 10.39 ± 0.03 | 0.211 ± 0.014 | 0.1271 | −8.22 |
| 1450 | 8.92 ± 0.02 | 0.294 ± 0.019 | 0.1162 | −5.59 |
| 1200 | 6.98 ± 0.02 | 0.371 ± 0.019 | 0.0990 | −3.26 |
| 1133 | 6.32 ± 0.02 | 0.385 ± 0.019 | 0.0924 | −2.71 |
| 1088 | 5.85 ± 0.02 | 0.423 ± 0.016 | 0.0875 | −2.36 |
| 1050 | 5.41 ± 0.02 | 0.425 ± 0.014 | 0.0828 | −2.08 |
| 997 | 4.77 ± 0.02 | 0.539 ± 0.024 | 0.0755 | −1.72 |
| 952 | 4.19 ± 0.02 | 0.544 ± 0.026 | 0.0686 | −1.44 |
| 900 | 3.51 ± 0.02 | 0.540 ± 0.031 | 0.0601 | −1.15 |
| 861 | 3.03 ± 0.02 | 0.497 ± 0.021 | 0.0537 | −0.96 |
| 816 | 2.46 ± 0.02 | 0.507 ± 0.027 | 0.0458 | −0.76 |
| 780 | 2.00 ± 0.02 | 0.407 ± 0.021 | 0.0391 | −0.63 |
| 725 | 1.43 ± 0.02 | 0.442 ± 0.048 | 0.0304 | −0.46 |
| 680 | 1.03 ± 0.03 | 0.283 ± 0.032 | 0.0238 | −0.36 |
| 600 | 0.46 ± 0.02 | 0.152 ± 0.013 | 0.0133 | −0.23 |
| 520 | 0.17 ± 0.02 | 0.049 ± 0.009 | 0.0072 | −0.16 |
| 450 | 0.06 ± 0.01 | 0.027 ± 0.006 | 0.0046 | −0.12 |
| 390 | −0.02 ± 0.01 | 0.012 ± 0.004 | 0.0025 | −0.10 |
| 340 | −0.06 ± 0.01 | 0.004 ± 0.003 | 0.0010 | −0.09 |
| 300 | −0.08 ± 0.01 | 0.006 ± 0.004 | 0.0004 | −0.09 |
| 260 | −0.11 ± 0.00 | 0.001 ± 0.001 | −0.0008 | −0.09 |
| 225 | −0.11 ± 0.00 | 0.002 ± 0.002 | −0.0009 | −0.10 |
| 195 | −0.11 ± 0.00 | 0.002 ± 0.002 | −0.0010 | −0.10 |
| 170 | −0.12 ± 0.00 | 0.000 ± 0.000 | −0.0013 | −0.10 |
| 145 | −0.12 ± 0.00 | 0.000 ± 0.000 | −0.0013 | −0.10 |
| 125 | −0.12 ± 0.00 | 0.000 ± 0.000 | −0.0013 | −0.11 |
| 105 | −0.12 ± 0.00 | 0.000 ± 0.000 | −0.0013 | −0.11 |
| 90 | −0.12 ± 0.00 | 0.000 ± 0.000 | −0.0013 | −0.11 |
| 75 | −0.12 ± 0.00 | 0.000 ± 0.000 | −0.0013 | −0.11 |
| 62 | −0.12 ± 0.00 | 0.000 ± 0.000 | −0.0013 | −0.11 |
| 50 | −0.12 ± 0.00 | 0.000 ± 0.000 | −0.0013 | −0.11 |
| 40 | −0.12 ± 0.00 | 0.000 ± 0.000 | −0.0013 | −0.11 |

Order of Sc/Sn in those boxes. α is the Warren–Cowley parameter of a shell, with its number of neighbours: negative where unlike neighbours are commoner than by chance. The strongest wave's share of the occupations' variance, and the correlation beyond a quarter of the box along each axis (a root mean square), are near 0 without long-range order. Both leave out the order that comes from each element's preference for kinds of site, which the next table has, so they are also 0 in a crystal that is fully ordered in that way
| T (K) | α at 4.12 Å (0.667) | α at 4.16 Å (0.333) | α at 4.17 Å (0.333) | α at 4.27 Å (0.667) | α at 4.27 Å (0.667) | Strongest wave | Far along a | Far along b | Far along c |
| --- | --- | --- | --- | --- | --- | --- | --- | --- | --- |
| 40000 | 0.000 | 0.021 | 0.032 | −0.027 | −0.036 | 0.017 | 0.02 | 0.03 | 0.03 |
| 16000 | −0.001 | 0.080 | 0.081 | −0.082 | −0.080 | 0.017 | 0.03 | 0.03 | 0.03 |
| 9000 | 0.005 | 0.150 | 0.143 | −0.119 | −0.124 | 0.017 | 0.03 | 0.03 | 0.03 |
| 6000 | 0.003 | 0.223 | 0.224 | −0.163 | −0.173 | 0.017 | 0.02 | 0.03 | 0.03 |
| 4000 | 0.024 | 0.335 | 0.334 | −0.228 | −0.234 | 0.016 | 0.03 | 0.02 | 0.03 |
| 3000 | 0.056 | 0.434 | 0.429 | −0.273 | −0.294 | 0.016 | 0.02 | 0.02 | 0.03 |
| 2400 | 0.107 | 0.514 | 0.512 | −0.328 | −0.357 | 0.016 | 0.02 | 0.02 | 0.03 |
| 2000 | 0.165 | 0.588 | 0.585 | −0.385 | −0.404 | 0.015 | 0.02 | 0.02 | 0.02 |
| 1700 | 0.231 | 0.642 | 0.641 | −0.448 | −0.463 | 0.015 | 0.02 | 0.02 | 0.02 |
| 1450 | 0.321 | 0.696 | 0.698 | −0.523 | −0.553 | 0.014 | 0.02 | 0.02 | 0.02 |
| 1200 | 0.466 | 0.755 | 0.755 | −0.657 | −0.681 | 0.012 | 0.02 | 0.02 | 0.02 |
| 1133 | 0.520 | 0.772 | 0.772 | −0.709 | −0.731 | 0.011 | 0.02 | 0.02 | 0.02 |
| 1088 | 0.558 | 0.787 | 0.787 | −0.744 | −0.765 | 0.011 | 0.02 | 0.02 | 0.02 |
| 1050 | 0.593 | 0.798 | 0.798 | −0.780 | −0.799 | 0.010 | 0.01 | 0.01 | 0.01 |
| 997 | 0.643 | 0.817 | 0.817 | −0.834 | −0.849 | 0.009 | 0.01 | 0.01 | 0.01 |
| 952 | 0.690 | 0.832 | 0.832 | −0.882 | −0.896 | 0.008 | 0.01 | 0.01 | 0.01 |
| 900 | 0.744 | 0.852 | 0.852 | −0.940 | −0.953 | 0.007 | 0.01 | 0.01 | 0.01 |
| 861 | 0.782 | 0.866 | 0.866 | −0.984 | −0.994 | 0.006 | 0.01 | 0.01 | 0.01 |
| 816 | 0.825 | 0.884 | 0.884 | −1.033 | −1.041 | 0.005 | 0.01 | 0.01 | 0.01 |
| 780 | 0.859 | 0.899 | 0.899 | −1.073 | −1.079 | 0.004 | 0.01 | 0.01 | 0.01 |
| 725 | 0.899 | 0.920 | 0.920 | −1.123 | −1.126 | 0.002 | 0.00 | 0.00 | 0.00 |
| 680 | 0.926 | 0.938 | 0.938 | −1.155 | −1.158 | 0.002 | 0.00 | 0.00 | 0.00 |
| 600 | 0.965 | 0.965 | 0.965 | −1.206 | −1.206 | 0.001 | 0.00 | 0.00 | 0.00 |
| 520 | 0.983 | 0.982 | 0.982 | −1.228 | −1.228 | 0.000 | 0.00 | 0.00 | 0.00 |
| 450 | 0.989 | 0.989 | 0.989 | −1.236 | −1.236 | 0.000 | 0.00 | 0.00 | 0.00 |
| 390 | 0.993 | 0.995 | 0.995 | −1.240 | −1.240 | 0.000 | 0.00 | 0.00 | 0.00 |
| 340 | 0.996 | 0.997 | 0.997 | −1.244 | −1.245 | 0.000 | 0.00 | 0.00 | 0.00 |
| 300 | 0.997 | 0.998 | 0.998 | −1.246 | −1.246 | 0.000 | 0.00 | 0.00 | 0.00 |
| 260 | 0.999 | 1.000 | 1.000 | −1.248 | −1.248 | 0.000 | 0.00 | 0.00 | 0.00 |
| 225 | 0.999 | 1.000 | 1.000 | −1.249 | −1.249 | 0.000 | 0.00 | 0.00 | 0.00 |
| 195 | 1.000 | 1.000 | 1.000 | −1.249 | −1.249 | 0.000 | 0.00 | 0.00 | 0.00 |
| 170 | 1.000 | 1.000 | 1.000 | −1.250 | −1.250 | 0.000 | 0.00 | 0.00 | 0.00 |
| 145 | 1.000 | 1.000 | 1.000 | −1.250 | −1.250 | 0.000 | 0.00 | 0.00 | 0.00 |
| 125 | 1.000 | 1.000 | 1.000 | −1.250 | −1.250 | 0.000 | 0.00 | 0.00 | 0.00 |
| 105 | 1.000 | 1.000 | 1.000 | −1.250 | −1.250 | 0.000 | 0.00 | 0.00 | 0.00 |
| 90 | 1.000 | 1.000 | 1.000 | −1.250 | −1.250 | 0.000 | 0.00 | 0.00 | 0.00 |
| 75 | 1.000 | 1.000 | 1.000 | −1.250 | −1.250 | 0.000 | 0.00 | 0.00 | 0.00 |
| 62 | 1.000 | 1.000 | 1.000 | −1.250 | −1.250 | 0.000 | 0.00 | 0.00 | 0.00 |
| 50 | 1.000 | 1.000 | 1.000 | −1.250 | −1.250 | 0.000 | 0.00 | 0.00 | 0.00 |
| 40 | 1.000 | 1.000 | 1.000 | −1.250 | −1.250 | 0.000 | 0.00 | 0.00 | 0.00 |

The three sizes side by side, as 4×4×2 / 6×6×4 / 12×6×4 cells, with about 2667 / 278 / 94 kept sweeps at each temperature. A larger box whose energy stays above a smaller one's may have fallen out of equilibrium, and its entropy is then too high
| T (K) | Energy (meV/atom) | Heat capacity (k per shared site) | Strongest wave of Sc/Sn |
| --- | --- | --- | --- |
| 40000 | 27.54 / 27.75 / 27.71 | 0.00 / 0.00 / 0.00 | 0.11 / 0.03 / 0.02 |
| 16000 | 25.14 / 25.23 / 25.14 | 0.01 / 0.01 / 0.01 | 0.11 / 0.03 / 0.02 |
| 9000 | 22.39 / 22.57 / 22.52 | 0.03 / 0.03 / 0.03 | 0.11 / 0.03 / 0.02 |
| 6000 | 19.92 / 19.95 / 20.03 | 0.05 / 0.05 / 0.04 | 0.11 / 0.03 / 0.02 |
| 4000 | 17.01 / 17.09 / 17.12 | 0.08 / 0.08 / 0.08 | 0.11 / 0.03 / 0.02 |
| 3000 | 14.83 / 14.94 / 14.96 | 0.11 / 0.11 / 0.09 | 0.10 / 0.03 / 0.02 |
| 2400 | 13.15 / 13.19 / 13.22 | 0.14 / 0.14 / 0.13 | 0.10 / 0.03 / 0.02 |
| 2000 | 11.67 / 11.73 / 11.72 | 0.17 / 0.17 / 0.17 | 0.10 / 0.03 / 0.02 |
| 1700 | 10.29 / 10.33 / 10.39 | 0.22 / 0.20 / 0.21 | 0.09 / 0.03 / 0.01 |
| 1450 | 8.85 / 8.89 / 8.92 | 0.28 / 0.27 / 0.29 | 0.08 / 0.02 / 0.01 |
| 1200 | 6.86 / 6.95 / 6.98 | 0.41 / 0.40 / 0.37 | 0.07 / 0.02 / 0.01 |
| 1133 | 6.21 / 6.31 / 6.32 | 0.45 / 0.44 / 0.39 | 0.07 / 0.02 / 0.01 |
| 1088 | 5.72 / 5.82 / 5.85 | 0.47 / 0.46 / 0.42 | 0.06 / 0.02 / 0.01 |
| 1050 | 5.26 / 5.37 / 5.41 | 0.50 / 0.49 / 0.43 | 0.06 / 0.02 / 0.01 |
| 997 | 4.60 / 4.75 / 4.77 | 0.56 / 0.55 / 0.54 | 0.05 / 0.02 / 0.01 |
| 952 | 4.11 / 4.17 / 4.19 | 0.56 / 0.53 / 0.54 | 0.04 / 0.01 / 0.01 |
| 900 | 3.41 / 3.53 / 3.51 | 0.56 / 0.55 / 0.54 | 0.04 / 0.01 / 0.01 |
| 861 | 2.92 / 3.02 / 3.03 | 0.56 / 0.51 / 0.50 | 0.03 / 0.01 / 0.01 |
| 816 | 2.27 / 2.40 / 2.46 | 0.55 / 0.51 / 0.51 | 0.02 / 0.01 / 0.00 |
| 780 | 1.90 / 2.02 / 2.00 | 0.47 / 0.47 / 0.41 | 0.02 / 0.01 / 0.00 |
| 725 | 1.27 / 1.41 / 1.43 | 0.43 / 0.45 / 0.44 | 0.01 / 0.00 / 0.00 |
| 680 | 0.78 / 1.03 / 1.03 | 0.37 / 0.35 / 0.28 | 0.01 / 0.00 / 0.00 |
| 600 | 0.30 / 0.46 / 0.46 | 0.23 / 0.18 / 0.15 | 0.00 / 0.00 / 0.00 |
| 520 | 0.00 / 0.07 / 0.17 | 0.09 / 0.06 / 0.05 | 0.00 / 0.00 / 0.00 |
| 450 | −0.09 / −0.03 / 0.06 | 0.03 / 0.04 / 0.03 | 0.00 / 0.00 / 0.00 |
| 390 | −0.11 / −0.08 / −0.02 | 0.01 / 0.02 / 0.01 | 0.00 / 0.00 / 0.00 |
| 340 | −0.12 / −0.11 / −0.06 | 0.00 / 0.01 / 0.00 | 0.00 / 0.00 / 0.00 |
| 300 | −0.12 / −0.12 / −0.08 | 0.00 / 0.00 / 0.01 | 0.00 / 0.00 / 0.00 |
| 260 | −0.12 / −0.12 / −0.11 | 0.00 / 0.00 / 0.00 | 0.00 / 0.00 / 0.00 |
| 225 | −0.12 / −0.12 / −0.11 | 0.00 / 0.00 / 0.00 | 0.00 / 0.00 / 0.00 |
| 195 | −0.12 / −0.12 / −0.11 | 0.00 / 0.00 / 0.00 | 0.00 / 0.00 / 0.00 |
| 170 | −0.12 / −0.12 / −0.12 | 0.00 / 0.00 / 0.00 | 0.00 / 0.00 / 0.00 |
| 145 | −0.12 / −0.12 / −0.12 | 0.00 / 0.00 / 0.00 | 0.00 / 0.00 / 0.00 |
| 125 | −0.12 / −0.12 / −0.12 | 0.00 / 0.00 / 0.00 | 0.00 / 0.00 / 0.00 |
| 105 | −0.12 / −0.12 / −0.12 | 0.00 / 0.00 / 0.00 | 0.00 / 0.00 / 0.00 |
| 90 | −0.12 / −0.12 / −0.12 | 0.00 / 0.00 / 0.00 | 0.00 / 0.00 / 0.00 |
| 75 | −0.12 / −0.12 / −0.12 | 0.00 / 0.00 / 0.00 | 0.00 / 0.00 / 0.00 |
| 62 | −0.12 / −0.12 / −0.12 | 0.00 / 0.00 / 0.00 | 0.00 / 0.00 / 0.00 |
| 50 | −0.12 / −0.12 / −0.12 | 0.00 / 0.00 / 0.00 | 0.00 / 0.00 / 0.00 |
| 40 | −0.12 / −0.12 / −0.12 | 0.00 / 0.00 / 0.00 | 0.00 / 0.00 / 0.00 |
